# Phonons of K2TlF5 in DFT: Cs5K5Rb6Tl5Au6Cl18F9

Calculated with VASP (r²SCAN+rVV10) and phonopy.

## The displacements

| Run | Atom | Displacement (Å) | Energy above the undisplaced cell (meV) | Restoring force over displacement (eV/Å²) | Electronic steps |
| --- | --- | --- | --- | --- | --- |
| 1 | K 1 | 0.0000 0.0149 0.0133 | 2.05 | 4.557 | 9 |
| 2 | K 1 | 0.0000 −0.0149 0.0133 | 1.61 | 2.418 | 9 |
| 3 | K 1 | 0.0200 0.0000 0.0000 | 1.86 | 3.316 | 9 |
| 4 | Tl 17 | 0.0000 0.0149 0.0133 | 4.51 | 16.536 | 10 |
| 5 | Tl 17 | 0.0200 0.0000 0.0000 | 4.89 | 18.830 | 10 |
| 6 | F 25 | 0.0000 0.0149 0.0133 | 2.35 | 6.246 | 9 |
| 7 | F 25 | 0.0200 0.0000 0.0000 | 1.85 | 3.981 | 9 |
| 8 | F 33 | 0.0000 0.0149 0.0133 | 2.12 | 4.821 | 10 |
| 9 | F 33 | 0.0000 −0.0149 0.0133 | 2.53 | 7.253 | 9 |
| 10 | F 33 | 0.0200 0.0000 0.0000 | 1.86 | 3.219 | 9 |
| 11 | F 49 | 0.0000 0.0149 0.0133 | 1.89 | 3.405 | 10 |
| 12 | F 49 | 0.0200 0.0000 0.0000 | 3.06 | 8.438 | 9 |
| 13 | F 57 | 0.0000 0.0149 0.0133 | 1.90 | 3.473 | 9 |
| 14 | F 57 | 0.0200 0.0000 0.0000 | 2.58 | 7.728 | 9 |
| 15 | K 1 | 0.0000 −0.0149 −0.0133 | 2.09 | 4.592 | 9 |
| 16 | K 1 | 0.0000 0.0149 −0.0133 | 1.67 | 2.386 | 9 |
| 17 | K 1 | −0.0200 0.0000 0.0000 | 1.79 | 3.332 | 10 |
| 18 | Tl 17 | 0.0000 −0.0149 −0.0133 | 4.42 | 16.528 | 10 |
| 19 | Tl 17 | −0.0200 0.0000 0.0000 | 4.91 | 18.553 | 9 |
| 20 | F 25 | 0.0000 −0.0149 −0.0133 | 2.43 | 6.060 | 10 |
| 21 | F 25 | −0.0200 0.0000 0.0000 | 2.03 | 3.801 | 9 |
| 22 | F 33 | 0.0000 −0.0149 −0.0133 | 2.08 | 4.604 | 9 |
| 23 | F 33 | 0.0000 0.0149 −0.0133 | 2.61 | 6.879 | 9 |
| 24 | F 33 | −0.0200 0.0000 0.0000 | 1.75 | 3.219 | 9 |
| 25 | F 49 | 0.0000 −0.0149 −0.0133 | 1.78 | 3.392 | 9 |
| 26 | F 49 | −0.0200 0.0000 0.0000 | 2.80 | 9.264 | 9 |
| 27 | F 57 | 0.0000 −0.0149 −0.0133 | 1.80 | 3.490 | 9 |
| 28 | F 57 | −0.0200 0.0000 0.0000 | 2.68 | 7.252 | 9 |

## The run that the report quotes

```
DAV:   4    -0.832173116725E+03    0.15388E-02   -0.15857E-02  1040   0.708E-01    0.323E-01
DAV:   5    -0.832172758017E+03    0.35871E-03   -0.77665E-03  1160   0.392E-01    0.342E-01
DAV:   6    -0.832172845236E+03   -0.87219E-04   -0.60590E-04  1160   0.119E-01    0.262E-01
DAV:   7    -0.832172829645E+03    0.15591E-04   -0.43784E-04  1136   0.120E-01    0.457E-02
DAV:   8    -0.832172826107E+03    0.35377E-05   -0.45176E-05   928   0.553E-02    0.319E-02
DAV:   9    -0.832172819619E+03    0.64876E-05   -0.16483E-05   832   0.219E-02    0.125E-02
DAV:  10    -0.832172818217E+03    0.14020E-05   -0.67532E-06   592   0.157E-02
   1 F= -.83217282E+03 E0= -.83217282E+03  d E =-.346213E-20
```

```
  FREE ENERGIE OF THE ION-ELECTRON SYSTEM (eV)
  ---------------------------------------------------
  free  energy   TOTEN  =      -832.17281822 eV

  energy  without entropy=     -832.17281822  energy(sigma->0) =     -832.17281822
 POSITION                                       TOTAL-FORCE (eV/Angst)
 -----------------------------------------------------------------------------------
     10.34032     -1.81231     10.34013         0.021683      0.000000      0.003287
     10.34032     -1.81231      3.86644         0.008055      0.000000      0.004465
      0.11270      1.81231      2.60725         0.000280     -0.001570     -0.006204
      0.11270      1.81231      9.08094         0.000280      0.001570     -0.006204
      5.33921     -5.43693      7.10328        -0.008277      0.000013      0.004165
      5.33921      1.81231      7.10328        -0.008277     -0.000013      0.004165
      5.11381      5.43693      5.84410        -0.006241      0.000000     -0.002272
      5.11381     -1.81231      5.84410         0.002828     -0.000000     -0.003554
      9.67978      3.33720      5.42813         0.020711      0.005682      0.012743
      9.67978     -3.91205      5.42813        -0.001341     -0.000266      0.003049
      0.77324     -3.33720      7.51925         0.005446      0.001192     -0.001107
      0.77324      3.91205      7.51925         0.032332     -0.006685      0.016937
      5.99975     -3.33720      8.66498         0.000907      0.001005      0.002634
      5.99975      3.91205      8.66498        -0.001563      0.000964      0.005117
      0.77324     -0.28743      7.51925         0.005446     -0.001192     -0.001107
      0.77324     -0.28743      1.04556         0.032332      0.006685      0.016937
      4.45327      3.33720      4.28240        -0.008856     -0.000349     -0.000965
      4.45327     -3.91205      4.28240        -0.005479     -0.001780     -0.002753
      9.67978      0.28743      5.42813        -0.001341      0.000266      0.003049
      9.67978      0.28743     11.90182         0.020711     -0.005682      0.012743
      4.45327      0.28743      4.28240        -0.005479      0.001780     -0.002753
      4.45327      0.28743     10.75610        -0.008856      0.000349     -0.000965
      5.99975     -0.28743      8.66498         0.000907     -0.001005      0.002634
      5.99975     -0.28743      2.19129        -0.001563     -0.000964      0.005117
      7.28881     -1.81231     10.72429        -0.023424     -0.000000     -0.013480
      7.28881     -1.81231      4.25060        -0.010848      0.000000     -0.003191
      3.16421      1.81231      2.22309         0.005195     -0.000496      0.003962
      3.16421      1.81231      8.69678         0.005195      0.000496      0.003962
      8.39072     -5.43693      7.48745         0.011218      0.003479     -0.002999
      8.39072      1.81231      7.48745         0.011218     -0.003479     -0.002999
      2.06230      5.43693      5.45994         0.134468     -0.000000     -0.030615
      2.06230     -1.81231      5.45994        -0.007660      0.000000      0.003606
      8.64667     -1.81231      7.25727         0.006353      0.000000     -0.004940
      8.64667      5.43693      7.25727         0.119193     -0.000000     -0.074550
      1.80636      1.81231      5.69011        -0.001144      0.004671      0.003512
      1.80636     -5.43693      5.69011        -0.001144     -0.004671      0.003512
      7.03287      1.81231      4.02043        -0.007891     -0.000631     -0.006121
      7.03287      1.81231     10.49412        -0.007891      0.000631     -0.006121
      3.42016     -1.81231      8.92695         0.000463     -0.000000      0.007577
      3.42016     -1.81231      2.45326        -0.001280      0.000000     -0.000973
      6.99552      0.04049      6.15218        -0.000252      0.000126      0.001524
      6.99552      0.04049     12.62587         0.012834     -0.010487      0.002937
      3.45750     -0.04049      6.79520         0.002663      0.000007     -0.002496
      3.45750     -0.04049      0.32151         0.015253      0.010669      0.003107
      8.68401     -0.04049      9.38903         0.001191     -0.001838      0.007798
      8.68401     -0.04049      2.91534        -0.000465     -0.004445     -0.004641
      3.45750     -3.58414      6.79520         0.002663     -0.000007     -0.002496
      3.45750      3.66511      6.79520         0.015253     -0.010669      0.003107
      1.76901      0.04049      3.55835        -0.002433     -0.000425      0.001321
      1.76901      0.04049     10.03205        -0.003143      0.009089     -0.013779
      6.99552      3.58414      6.15218         0.012834      0.010487      0.002937
      6.99552     -3.66511      6.15218        -0.000252     -0.000126      0.001524
      1.76901      3.58414      3.55835        -0.003143     -0.009089     -0.013779
      1.76901     -3.66511      3.55835        -0.002433      0.000425      0.001321
      8.68401     -3.58414      9.38903         0.001191      0.001838      0.007798
      8.68401      3.66511      9.38903        -0.000465      0.004445     -0.004641
     10.43695      5.43693      6.04823        -0.375032     -0.000000      0.078801
     10.41695     -1.81231      6.04823        -0.003620      0.000000     -0.004557
      0.03607     -5.43693      6.89915        -0.024693      0.003342     -0.006934
      0.03607      1.81231      6.89915        -0.024693     -0.003342     -0.006934
      5.26258      1.81231      2.81139         0.007583     -0.001610     -0.002864
      5.26258      1.81231      9.28508         0.007583      0.001610     -0.002864
      5.19044     -1.81231     10.13599         0.023189      0.000000      0.001504
      5.19044     -1.81231      3.66230         0.011715      0.000000      0.003007
 -----------------------------------------------------------------------------------
    total drift:                                0.000250     -0.000000     -0.000226
```

## Frequencies at the wave vectors that the supercell holds, in THz

(0.500, 0.500, 0.000): 1.60 1.60 1.67 1.67 1.69 1.69 1.93 1.93 2.53 2.53 2.66 2.66 2.99 2.99 3.04 3.04 3.23 3.23 3.51 3.51 3.55 3.55 3.60 3.60 3.78 3.78 3.80 3.80 4.02 4.02 4.27 4.27 4.73 4.73 4.88 4.88 4.99 4.99 5.09 5.09 5.32 5.32 5.37 5.37 5.45 5.45 5.68 5.68 5.80 5.80 6.24 6.24 6.45 6.45 6.50 6.50 6.65 6.65 6.71 6.71 7.07 7.07 7.11 7.11 7.41 7.41 7.45 7.45 8.11 8.11 8.28 8.28 8.60 8.60 8.74 8.74 9.67 9.67 9.67 9.67 10.24 10.24 10.31 10.31 10.88 10.88 10.89 10.89 12.25 12.25 12.27 12.27 12.89 12.89 12.90 12.90

Further known sources of error: the phonons' missing dipole–dipole term.
